# Piezoelectricity, polarisation and second harmonics: Yb4Pb3Se3N12, polymorph S42

The nominal charges in Yb4Pb3Se3N12 are Yb +3, Pb +4, Se +4 and N -3.

## Strained cells

The point group 1 has no inversion centre, so a strain can polarise the crystal. The relaxed cell was strained in each of the six ways, in both senses, with the atoms held at their fractional places. Each cell gave its polarisation as a Berry phase, its stress and its forces, in r²SCAN+rVV10 with a Hubbard U of 4.28 eV on Yb in our DFT code, on a mesh of 10×9×2 k-points. Shears are engineering strains, and a positive stress is a tension. The phases are along the cell's three vectors, in cycles, and only their changes mean anything. For each cell our DFT code printed the axis, the mesh, and the electronic, ionic and total phases, and returned the stress in GPa, as xx, yy, zz, yz, xz and xy, and the forces in eV/Å:

```
strain xx +1%
b1 10×9×2 -0.44903648 117.44930202 117.00026554
b2 10×9×2 -0.15805790 93.06332350 92.90526560
b3 10×9×2 0.44173947 137.55598430 137.99772376
stress 1.4509 1.0360 0.3084 0.0034 -0.0085 -0.0045
N1 0.49728 -0.53770 -0.02378
N2 0.47628 0.52953 -0.00442
N3 -0.00031 0.00004 0.08344
N4 0.00012 -0.00055 -0.05426
N5 0.30565 -0.43304 -0.00183
N6 0.30665 0.43381 -0.00665
N7 -0.30669 -0.43394 0.00695
N8 -0.30570 0.43308 0.00154
N9 0.00019 -0.00242 -0.08018
N10 -0.00016 -0.00086 0.06120
N11 -0.47633 -0.52960 0.00548
N12 -0.49730 0.53729 0.02336
Se1 0.00003 0.00584 -0.02336
Se2 -0.00016 0.00137 0.03080
Se3 0.00009 0.00050 -0.03026
Yb1 -0.00023 -0.00027 0.08192
Yb2 0.00042 0.00101 -0.09655
Yb3 0.00029 0.00103 -0.08315
Yb4 -0.00028 0.00095 0.12091
Pb1 0.00006 -0.00058 0.01418
Pb2 0.00005 -0.00023 -0.00833
Pb3 0.00007 -0.00528 -0.01701

strain xx -1%
b1 10×9×2 -0.44905577 117.44930202 117.00024625
b2 10×9×2 -0.16132520 93.06332350 92.90199829
b3 10×9×2 0.44251893 137.55598430 137.99850323
stress -1.5361 -1.0909 -0.3327 -0.0061 0.0095 0.0040
N1 -0.50917 0.56259 0.02516
N2 -0.48665 -0.55262 0.00420
N3 0.00021 -0.00075 -0.09352
N4 -0.00016 0.00120 0.06232
N5 -0.31221 0.45165 0.00186
N6 -0.31288 -0.45192 0.00695
N7 0.31284 0.45182 -0.00715
N8 0.31217 -0.45161 -0.00164
N9 -0.00003 0.00154 0.09053
N10 0.00009 0.00054 -0.07097
N11 0.48662 0.55280 -0.00583
N12 0.50906 -0.56237 -0.02433
Se1 -0.00002 -0.00652 0.02752
Se2 0.00004 -0.00164 -0.03389
Se3 -0.00007 -0.00045 0.03355
Yb1 0.00020 -0.00046 -0.08861
Yb2 -0.00018 -0.00051 0.10526
Yb3 -0.00012 -0.00002 0.09185
Yb4 0.00021 0.00059 -0.13302
Pb1 0.00008 0.00097 -0.01353
Pb2 0.00000 -0.00031 0.00785
Pb3 -0.00001 0.00548 0.01544

strain yy +1%
b1 10×9×2 -0.44904848 117.44930202 117.00025354
b2 10×9×2 -0.15960708 93.06332350 92.90371641
b3 10×9×2 0.44231051 137.55598430 137.99829480
stress 1.0237 2.1518 0.3167 0.0040 -0.0116 0.0035
N1 0.57523 -0.63033 -0.02624
N2 0.58177 0.65587 -0.00703
N3 -0.00007 -0.01029 -0.00276
N4 0.00000 -0.00661 0.00127
N5 0.60756 -0.87233 -0.00319
N6 0.60763 0.87114 -0.01359
N7 -0.60765 -0.87124 0.01327
N8 -0.60760 0.87236 0.00346
N9 0.00008 0.00764 0.01192
N10 -0.00004 -0.00501 -0.01152
N11 -0.58183 -0.65578 0.00486
N12 -0.57526 0.63032 0.02769
Se1 -0.00004 0.01884 -0.00003
Se2 -0.00006 0.00273 0.00053
Se3 0.00000 -0.00019 0.02135
Yb1 -0.00006 0.00383 0.03354
Yb2 0.00017 -0.00628 -0.03616
Yb3 0.00013 0.00768 -0.04111
Yb4 -0.00013 0.01191 0.06488
Pb1 0.00003 -0.00283 0.07947
Pb2 0.00006 0.00001 -0.04418
Pb3 0.00012 -0.02146 -0.07642

strain yy -1%
b1 10×9×2 -0.44904270 117.44930202 117.00025932
b2 10×9×2 -0.15974702 93.06332350 92.90357648
b3 10×9×2 0.44194971 137.55598430 137.99793400
stress -1.1042 -2.3273 -0.3228 -0.0067 0.0131 -0.0048
N1 -0.60633 0.65154 0.02792
N2 -0.61376 -0.67825 0.00701
N3 -0.00007 0.01076 0.00387
N4 -0.00001 0.00814 -0.00124
N5 -0.65190 0.91732 0.00337
N6 -0.65155 -0.91545 0.01460
N7 0.65150 0.91532 -0.01413
N8 0.65185 -0.91728 -0.00374
N9 0.00011 -0.00943 -0.01338
N10 -0.00007 0.00511 0.01030
N11 0.61375 0.67828 -0.00521
N12 0.60624 -0.65174 -0.02912
Se1 0.00006 -0.01981 0.00147
Se2 -0.00006 -0.00305 -0.00065
Se3 0.00003 0.00030 -0.02118
Yb1 0.00001 -0.00504 -0.03472
Yb2 0.00010 0.00779 0.03950
Yb3 0.00006 -0.00746 0.04408
Yb4 0.00002 -0.01163 -0.07064
Pb1 0.00011 0.00325 -0.08039
Pb2 -0.00001 -0.00059 0.04587
Pb3 -0.00006 0.02191 0.07641

strain zz +1%
b1 10×9×2 -0.44906963 117.44930202 117.00023239
b2 10×9×2 -0.16023109 93.06332350 92.90309241
b3 10×9×2 0.44240763 137.55598430 137.99839193
stress 0.3053 0.3126 0.8189 0.0035 0.0000 -0.0008
N1 0.00615 -0.00408 -0.00282
N2 0.00451 0.00327 0.00342
N3 0.00004 0.00300 0.06532
N4 -0.00006 0.00325 -0.03298
N5 -0.00356 0.00604 0.00006
N6 -0.00322 -0.00555 0.00004
N7 0.00317 0.00546 -0.00003
N8 0.00351 -0.00601 -0.00003
N9 0.00003 -0.00111 0.00886
N10 0.00003 0.00185 0.00056
N11 -0.00460 -0.00318 0.00327
N12 -0.00600 0.00417 -0.00372
Se1 -0.00002 0.00052 -0.07264
Se2 -0.00004 -0.00018 0.07295
Se3 -0.00006 0.00009 0.03105
Yb1 0.00013 -0.00193 -0.01051
Yb2 -0.00005 0.00044 -0.00324
Yb3 -0.00006 -0.00139 0.00371
Yb4 0.00011 0.00174 -0.01250
Pb1 -0.00001 -0.00079 0.13749
Pb2 0.00006 -0.00079 -0.07509
Pb3 -0.00006 -0.00483 -0.11318

strain zz -1%
b1 10×9×2 -0.44902041 117.44930202 117.00028160
b2 10×9×2 -0.15916037 93.06332350 92.90416313
b3 10×9×2 0.44183498 137.55598430 137.99781927
stress -0.3355 -0.3271 -0.8854 -0.0062 0.0007 0.0000
N1 -0.00894 0.00733 0.00373
N2 -0.00680 -0.00588 -0.00443
N3 -0.00019 -0.00392 -0.06645
N4 0.00008 -0.00280 0.02590
N5 -0.00148 0.00099 -0.00009
N6 -0.00146 -0.00093 0.00009
N7 0.00144 0.00079 0.00001
N8 0.00144 -0.00095 -0.00003
N9 0.00017 0.00018 -0.01880
N10 -0.00015 -0.00237 0.00914
N11 0.00683 0.00590 -0.00398
N12 0.00862 -0.00762 0.00434
Se1 0.00005 -0.00050 0.08081
Se2 -0.00010 0.00006 -0.08012
Se3 0.00010 -0.00001 -0.03597
Yb1 -0.00019 0.00128 0.01484
Yb2 0.00032 0.00003 -0.00116
Yb3 0.00026 0.00253 -0.00560
Yb4 -0.00024 -0.00022 0.02250
Pb1 0.00015 0.00114 -0.15111
Pb2 -0.00002 0.00034 0.08323
Pb3 0.00014 0.00462 0.12317

strain yz +2%
b1 10×9×2 -0.44886379 117.44930202 117.00043823
b2 10×9×2 -0.15444822 93.06332350 92.90887527
b3 10×9×2 0.44220558 137.55598430 137.99818988
stress 0.0048 0.0110 0.0124 0.6454 -0.0006 -0.0253
N1 0.05476 -0.05624 0.00148
N2 -0.00948 -0.01254 -0.00411
N3 -0.00006 0.06507 0.00100
N4 -0.00013 -0.01142 -0.00067
N5 0.00571 -0.00774 0.00590
N6 -0.01888 -0.02702 -0.00589
N7 0.01895 0.02633 0.00607
N8 -0.00564 0.00826 -0.00599
N9 0.00015 -0.01550 -0.00633
N10 0.00012 -0.00093 0.00136
N11 0.00905 0.00779 0.00394
N12 -0.05522 0.06003 -0.00138
Se1 0.00065 -0.03883 0.00122
Se2 0.00054 0.05571 -0.00152
Se3 -0.00003 -0.01343 -0.00048
Yb1 0.00007 0.12007 0.00857
Yb2 0.00011 -0.12293 0.00197
Yb3 0.00007 -0.14105 -0.00388
Yb4 -0.00001 0.17590 0.00855
Pb1 -0.00040 0.09805 -0.00379
Pb2 0.00003 -0.05790 0.00102
Pb3 -0.00034 -0.11166 -0.00704

strain yz -2%
b1 10×9×2 -0.44923286 117.44930202 117.00006916
b2 10×9×2 -0.16504106 93.06332350 92.89828244
b3 10×9×2 0.44207031 137.55598430 137.99805460
stress -0.0139 -0.0107 -0.0068 -0.6478 0.0006 0.0245
N1 -0.05108 0.05272 -0.00261
N2 0.01385 0.01706 0.00350
N3 -0.00009 -0.06561 0.00141
N4 0.00013 0.01191 -0.00269
N5 -0.00422 0.00568 -0.00614
N6 0.02068 0.02956 0.00535
N7 -0.02083 -0.02910 -0.00532
N8 0.00405 -0.00612 0.00608
N9 0.00005 0.01472 0.00373
N10 -0.00022 0.00050 -0.00020
N11 -0.01350 -0.01220 -0.00362
N12 0.05143 -0.05677 0.00278
Se1 -0.00066 0.03878 0.00083
Se2 -0.00067 -0.05589 0.00181
Se3 0.00006 0.01347 -0.00038
Yb1 -0.00015 -0.12081 0.00559
Yb2 0.00018 0.12319 -0.01103
Yb3 0.00015 0.14224 -0.00521
Yb4 -0.00012 -0.17461 -0.00685
Pb1 0.00053 -0.09767 -0.00167
Pb2 0.00002 0.05745 0.00367
Pb3 0.00041 0.11149 0.01097

strain xz +2%
b1 10×9×2 -0.46380157 117.44930202 116.98550045
b2 10×9×2 -0.15960101 93.06332350 92.90372248
b3 10×9×2 0.44214401 137.55598430 137.99812831
stress -0.0517 -0.0329 -0.0255 -0.0021 0.5827 0.0132
N1 -0.04717 0.05109 0.00192
N2 -0.00813 -0.00998 -0.00106
N3 0.17619 -0.00042 -0.00498
N4 -0.11449 0.00030 0.00373
N5 -0.00452 0.00607 -0.00335
N6 -0.01445 -0.02039 -0.00316
N7 0.01467 0.02043 0.00314
N8 0.00422 -0.00588 0.00335
N9 -0.08445 -0.00019 0.00450
N10 0.10476 -0.00015 -0.00479
N11 0.00942 0.00962 0.00040
N12 0.04710 -0.05154 -0.00117
Se1 -0.07109 0.00038 0.00906
Se2 0.07969 0.00020 -0.00882
Se3 -0.06707 0.00005 0.01012
Yb1 0.18237 -0.00021 0.00189
Yb2 -0.19061 0.00014 -0.00157
Yb3 -0.18575 0.00040 -0.00090
Yb4 0.19939 0.00057 -0.00761
Pb1 0.02256 0.00007 0.00033
Pb2 -0.03001 -0.00029 -0.00015
Pb3 -0.02261 -0.00024 -0.00088

strain xz -2%
b1 10×9×2 -0.43427513 117.44930202 117.01502689
b2 10×9×2 -0.15973848 93.06332350 92.90358501
b3 10×9×2 0.44215284 137.55598430 137.99813714
stress -0.0157 0.0164 -0.0243 -0.0008 -0.5824 -0.0141
N1 0.04938 -0.05332 -0.00249
N2 0.01072 0.01303 0.00007
N3 -0.17632 -0.00063 -0.00530
N4 0.11443 0.00037 0.00396
N5 0.00249 -0.00361 0.00328
N6 0.01276 0.01846 0.00292
N7 -0.01305 -0.01872 -0.00285
N8 -0.00227 0.00350 -0.00329
N9 0.08469 -0.00022 0.00553
N10 -0.10478 -0.00029 -0.00543
N11 -0.01208 -0.01251 -0.00061
N12 -0.04944 0.05364 0.00256
Se1 0.07103 -0.00014 0.00865
Se2 -0.07977 -0.00032 -0.00876
Se3 0.06705 0.00011 0.01044
Yb1 -0.18242 -0.00063 0.00132
Yb2 0.19096 -0.00002 -0.00107
Yb3 0.18592 0.00065 -0.00026
Yb4 -0.19956 0.00065 -0.00833
Pb1 -0.02244 0.00029 0.00078
Pb2 0.03007 -0.00029 -0.00031
Pb3 0.02268 0.00003 -0.00081

strain xy +2%
b1 10×9×2 -0.44587079 117.44930202 117.00343123
b2 10×9×2 -0.15964561 93.06332350 92.90367789
b3 10×9×2 0.44225416 137.55598430 137.99823845
stress -0.0463 -0.0754 -0.0051 -0.0259 0.0151 2.3136
N1 -1.14187 1.23275 0.05562
N2 1.03875 1.14947 -0.00953
N3 0.00527 0.00021 -0.00246
N4 0.00705 0.00062 0.00041
N5 -0.91745 1.31518 0.00525
N6 0.85837 1.21106 -0.01867
N7 -0.85849 -1.21106 0.01912
N8 0.91742 -1.31511 -0.00487
N9 -0.00562 -0.00065 0.00275
N10 0.00873 0.00034 -0.00105
N11 -1.03901 -1.14947 0.01171
N12 1.14133 -1.23275 -0.05383
Se1 0.02047 -0.00189 -0.00068
Se2 0.00122 -0.00051 0.00001
Se3 -0.00186 -0.00004 -0.00077
Yb1 -0.00637 -0.00071 -0.00394
Yb2 -0.00951 0.00048 0.00412
Yb3 -0.00640 0.00036 0.00599
Yb4 0.01113 0.00038 -0.00493
Pb1 -0.00287 0.00045 -0.00393
Pb2 -0.00030 -0.00025 0.00159
Pb3 -0.01995 0.00118 -0.00191

strain xy -2%
b1 10×9×2 -0.45219941 117.44930202 116.99710261
b2 10×9×2 -0.15971380 93.06332350 92.90360970
b3 10×9×2 0.44201635 137.55598430 137.99800065
stress -0.0293 -0.0921 -0.0035 0.0239 -0.0128 -2.3145
N1 1.05576 -1.13544 -0.05066
N2 -1.12220 -1.24764 0.01070
N3 -0.00536 0.00038 -0.00157
N4 -0.00703 0.00059 0.00169
N5 0.85720 -1.21107 -0.00484
N6 -0.91842 -1.31461 0.02060
N7 0.91845 1.31440 -0.02091
N8 -0.85726 1.21108 0.00436
N9 0.00576 -0.00064 0.00170
N10 -0.00856 0.00028 -0.00235
N11 1.12238 1.24775 -0.01240
N12 -1.05533 1.13521 0.04826
Se1 -0.02053 -0.00199 0.00058
Se2 -0.00138 -0.00033 0.00130
Se3 0.00182 -0.00007 -0.00021
Yb1 0.00636 -0.00048 -0.00486
Yb2 0.00981 0.00014 0.00358
Yb3 0.00643 0.00015 0.00564
Yb4 -0.01119 0.00067 -0.00549
Pb1 0.00297 0.00033 0.00118
Pb2 0.00033 -0.00033 0.00051
Pb3 0.02003 0.00161 0.00318
```

A change of one cycle is a polarisation of one electron's charge times that vector over the volume. For the strain xz the phases change by -0.02953, 0.00014, -0.00001 over 4%. Multiplying by the unstrained vectors, dividing by 468.26 Å³ and by the strain, and taking 1 e/Å² as 16.022 C/m² gives -0.098, 0.001, 0.000 C/m² along x, y and z. Here and below a 3×6 matrix has the polarisation along x, y and z as rows and the strains xx, yy, zz, yz, xz and xy as columns. With the atoms held, and averaged over the symmetry, the piezoelectric tensor e in C/m² is:

```
 0.000   0.000   0.000   0.001  -0.098   0.021
 0.029   0.000  -0.011   0.042   0.001   0.000
-0.034   0.016   0.025   0.003   0.000   0.005
```

The mode at 9 cm⁻¹ (A) can't be told from zero, as the noise in the force constants is worth up to 11 cm⁻¹ there.

The atoms' shifts under a strain go as the inverse of the force constants, so with such a mode they aren't defined, and the relaxed tensor isn't given.

The log of the vibrations tells of the spins and the U.

## Polarisation

The point group 1 is polar. A polarisation has a meaning only against a non-polar reference, and the nearest centrosymmetric arrangement that was found in this cell needs an atom to move by 0.93 Å, so none is given.

## Second harmonics

The second-harmonic coefficients weren't calculated, since third-order perturbation theory was used only without spin.

The error bars are numerical, and rounded up. They leave out the functional's own error, which is usually the larger, and all effects of temperature.

```
Our DFT code, r²SCAN+rVV10+U with spin, the stress and forces of a strained cell: 22 atoms (P1 at rest), 10×9×2 k-points, 500 eV, 116 s (median of 12 runs) on one NVIDIA H100 GPU
```

## Limits

All values are at 0 K, for a single domain.
